# Phonons of KTaO3 in DFT: K3TaNbRuO9

Calculated with VASP (r²SCAN+rVV10) and phonopy.

## The displacements

| Run | Atom | Displacement (Å) | Energy above the undisplaced cell (meV) | Restoring force over displacement (eV/Å²) | Electronic steps |
| --- | --- | --- | --- | --- | --- |
| 1 | O 1 | 0.0000 0.0115 0.0163 | 2.99 | 16.006 | 10 |
| 2 | O 1 | 0.0100 0.0058 −0.0163 | 0.97 | 6.307 | 10 |
| 3 | K 49 | 0.0000 0.0115 0.0163 | 0.74 | 4.850 | 10 |
| 4 | Ta 65 | 0.0000 0.0115 0.0163 | 5.22 | 27.940 | 10 |
| 5 | O 1 | 0.0000 −0.0115 −0.0163 | 2.91 | 15.995 | 10 |
| 6 | O 1 | −0.0100 −0.0058 0.0163 | 1.04 | 6.291 | 10 |
| 7 | K 49 | 0.0000 −0.0115 −0.0163 | 0.69 | 4.875 | 10 |
| 8 | Ta 65 | 0.0000 −0.0115 −0.0163 | 5.46 | 27.989 | 10 |

## The run that the report quotes

```
DAV:   4    -0.145786356513E+04    0.56896E-02   -0.22974E-02  7720   0.603E-01    0.752E-01
DAV:   5    -0.145786360530E+04   -0.40164E-04   -0.16831E-03  7160   0.119E-01    0.460E-01
DAV:   6    -0.145786354498E+04    0.60318E-04   -0.33103E-04  8024   0.443E-02    0.923E-02
DAV:   7    -0.145786352528E+04    0.19704E-04   -0.29857E-05  5896   0.182E-02    0.331E-02
DAV:   8    -0.145786349974E+04    0.25535E-04   -0.87938E-06  4256   0.117E-02    0.491E-02
DAV:   9    -0.145786350668E+04   -0.69395E-05   -0.17774E-06  3456   0.810E-03    0.620E-03
DAV:  10    -0.145786350766E+04   -0.98448E-06   -0.77992E-07  3392   0.417E-03
   1 F= -.14578635E+04 E0= -.14578635E+04  d E =-.339906E-12
```

```
  FREE ENERGIE OF THE ION-ELECTRON SYSTEM (eV)
  ---------------------------------------------------
  free  energy   TOTEN  =     -1457.86350766 eV

  energy  without entropy=    -1457.86350766  energy(sigma->0) =    -1457.86350766
 POSITION                                       TOTAL-FORCE (eV/Angst)
 -----------------------------------------------------------------------------------
      4.22328      2.43831     -3.44986        -0.019491     -0.033621     -0.048880
      7.03889      4.06391     -1.15102        -0.004069     -0.025160     -0.037859
      4.22328      2.43831     10.34318         0.024591      0.016357      0.021473
      7.03889      4.06391     12.64202         0.024217      0.016086      0.020949
      7.03889      0.81272      8.04434        -0.032555     -0.012377     -0.019240
      4.22328      5.68950      1.14782         0.013403      0.023531      0.031467
      7.03889      7.31509      3.44666         0.012420      0.023289      0.031148
      4.22328     -0.81288      5.74550        -0.031926     -0.011877     -0.018653
      4.22328      5.68950      8.04434         0.000661      0.003897     -0.006144
      7.03889      0.81272      1.14782         0.001409     -0.005115      0.001090
      9.85450      2.43831      3.44666         0.000743     -0.005447      0.000483
      1.40767      4.06391      5.74550         0.001393      0.004478     -0.005679
      1.40767      0.81272      1.14782        -0.001115     -0.003256      0.001638
      4.22328      2.43831      3.44666        -0.001514     -0.003469      0.001252
      7.03889      4.06391      5.74550        -0.001073      0.004347     -0.003687
      9.85450      5.68950      8.04434        -0.001540      0.004008     -0.004002
      7.03917      2.43831     -3.44986         0.019491     -0.033621     -0.048880
      4.22356      0.81272      8.04434         0.032555     -0.012377     -0.019240
      7.03917      2.43831     10.34318        -0.024591      0.016357      0.021473
      4.22356      7.31509      3.44666        -0.012420      0.023289      0.031148
      4.22356      4.06391     -1.15102         0.004069     -0.025160     -0.037859
      7.03917      5.68950      1.14782        -0.013403      0.023531      0.031467
      4.22356      4.06391     12.64202        -0.024217      0.016086      0.020949
      7.03917     -0.81288      5.74550         0.031926     -0.011877     -0.018653
      7.03917      5.68950      8.04434        -0.000661      0.003897     -0.006144
      9.85478      0.81272      1.14782         0.001115     -0.003256      0.001638
      1.40794      2.43831      3.44666        -0.000743     -0.005447      0.000483
      4.22356      4.06391      5.74550         0.001073      0.004347     -0.003687
      4.22356      0.81272      1.14782        -0.001409     -0.005115      0.001090
      7.03917      2.43831      3.44666         0.001514     -0.003469      0.001252
      9.85478      4.06391      5.74550        -0.001393      0.004478     -0.005679
      1.40794      5.68950      8.04434         0.001540      0.004008     -0.004002
      5.63122      4.87694     -3.44986         0.000000     -0.024997     -0.032530
      2.81561      3.25135      8.04434         0.010588      0.036587     -0.017001
      5.63122      4.87694     10.34318         0.000000      0.002299      0.001115
      8.44684      0.00016      3.44666         0.010899     -0.024945      0.026712
      8.44684      3.25135      8.04434        -0.010588      0.036587     -0.017001
      5.63122      8.12813      1.14782         0.000000      0.005024      0.005097
      2.81561      0.00016      3.44666        -0.010899     -0.024945      0.026712
      5.63122      1.62575      5.74550        -0.000000     -0.002524     -0.005585
      5.63122      1.62575     -1.15102         0.000000     -0.019598     -0.035727
      8.44684      3.25135      1.14782         0.010551     -0.025824      0.027003
      5.63122      1.62575     12.64202        -0.000000      0.002741      0.000877
      2.81561      6.50254      5.74550         0.010822      0.035869     -0.016426
      2.81561      3.25135      1.14782        -0.010551     -0.025824      0.027003
      5.63122      4.87694      3.44666         0.000000      0.005579      0.004689
      8.44684      6.50254      5.74550        -0.010822      0.035869     -0.016426
      5.63122     -1.62543      8.04434        -0.000000     -0.001956     -0.005857
      5.63122      3.25119     -5.75235         0.000000      0.007841     -0.034294
      2.81561      1.62559      5.74185         0.000244      0.008682      0.011133
      5.63122      3.25119      8.04069         0.000000     -0.003840      0.000295
      8.44684      4.87678     10.33953        -0.000246     -0.003253     -0.005152
      8.44684      1.62559      5.74185        -0.000244      0.008682      0.011133
      5.63122      6.50238     -1.15467         0.000000     -0.032413     -0.003530
      2.81561      4.87678     10.33953         0.000246     -0.003253     -0.005152
      5.63122     -0.00000      3.44301        -0.000000      0.001754     -0.004161
      5.63122      6.50238      5.74185         0.000000     -0.033778     -0.004367
      8.44684      1.62559     -1.15467        -0.000090      0.008725      0.010555
      5.63122      0.00000     10.33953         0.000000      0.002698     -0.004611
      2.81561      4.87678      3.44301         0.000117     -0.003400     -0.005346
      2.81561      1.62559     -1.15467         0.000090      0.008725      0.010555
      5.63122      3.25119      1.14417         0.000000      0.008167     -0.033123
      8.44684      4.87678      3.44301        -0.000117     -0.003400     -0.005346
      5.63122      3.25119     14.93721        -0.000000     -0.002414      0.000923
      5.63122      3.23964     -2.32362        -0.000000      0.323308      0.464282
      2.81561      1.62559      9.18691        -0.118440     -0.064611     -0.083988
      5.63122      3.25119     11.48575        -0.000000     -0.028453     -0.032915
      8.44684      4.87678     13.78459        -0.118919     -0.064701     -0.084534
      8.44684      1.62559      9.18691         0.118440     -0.064611     -0.083988
      5.63122      6.50238      2.29039         0.000000     -0.046897     -0.058972
      2.81561      4.87678     13.78459         0.118919     -0.064701     -0.084534
      5.63122      0.00000      6.88807        -0.000000      0.039481      0.063127
      5.63122      6.50238      9.18691         0.000000      0.004421      0.012236
      8.44684      1.62559      2.29039        -0.005868      0.042813     -0.023690
      5.63122     -0.00000     13.78459         0.000000      0.003265      0.013051
      2.81561      4.87678      6.88807        -0.005805     -0.043520      0.037366
      2.81561      1.62559      2.29039         0.005868      0.042813     -0.023690
      5.63122      3.25119      4.58923         0.000000     -0.003002      0.003050
      8.44684      4.87678      6.88807         0.005805     -0.043520      0.037366
      5.63122      3.25119     18.38227        -0.000000     -0.002895      0.002956
 -----------------------------------------------------------------------------------
    total drift:                               -0.000000     -0.002829     -0.032034
```

## Frequencies at the wave vectors that the supercell holds, in THz

(0.500, 0.500, 0.000): 1.81 4.75 4.79 4.85 5.21 7.44 7.45 10.20 10.20 10.79 10.81 13.65 14.36 17.95 27.34

(0.000, 0.500, 0.000): 1.84 1.84 5.15 5.19 5.84 5.89 5.95 6.47 8.76 10.19 10.21 12.97 15.57 15.57 25.84

(0.250, 0.250, 0.250): 4.17 4.17 4.81 6.07 6.07 6.57 6.83 7.18 7.18 11.28 11.28 13.07 17.02 17.02 26.73

(−0.250, −0.250, 0.250): 4.19 4.20 4.81 6.11 6.12 6.56 6.85 7.17 7.18 11.28 11.29 13.06 17.02 17.03 26.73

(0.500, 0.500, 0.500): 4.60 4.63 4.63 5.64 5.64 5.68 7.97 7.97 7.97 13.14 13.14 13.15 17.08 17.08 28.37

Further known sources of error: the mesh of k-points or wave vectors; the phonons' missing dipole–dipole term.
